# The insertion of one atom for S1: In2Ni3Si3

Its self-consistent runs, the preliminary ones and those for corrections included. Energies and band edges depend on the cutoff and k-points, and different programs and functionals share no zero
| Program | Functional | Cutoff (eV) | Cell | Å³/atom | k-points | Energy (eV) | Pressure (GPa) | Largest force (eV/Å) |
| --- | --- | --- | --- | --- | --- | --- | --- | --- |
| VASP | r2scan+rvv10 | 600 | Ni12In8Si12H1 | 15.669 | 13 | −442.20177 | −5.040 | 0.9729 |
| VASP | r2scan+rvv10 (spin) | 600 | Ni12In8Si12H1 | 15.669 | 13 | −442.20180 | −4.651 | 0.9740 |
| VASP | r2scan+rvv10 (spin) | 600 | Ni12In8Si12H1 | 15.669 | 13 | −442.20180 | −4.651 | 0.9742 |
| VASP | r2scan+rvv10 | 600 | Ni12In8Si12H1 | 14.978 | 13 | −443.21157 | 0.062 | 0.0252 |
| VASP | r2scan+rvv10 | 600 | Ni12In8Si12H1 | 15.616 | 13 | −441.57448 | −4.479 | 4.0588 |
| VASP | r2scan+rvv10 (spin) | 600 | Ni12In8Si12H1 | 15.616 | 13 | −441.57443 | −4.261 | 4.0587 |
| VASP | r2scan+rvv10 (spin) | 600 | Ni12In8Si12H1 | 15.616 | 13 | −441.57444 | −4.249 | 4.0586 |
| VASP | r2scan+rvv10 | 600 | Ni12In8Si12H1 | 15.003 | 13 | −443.20817 | −0.125 | 0.0762 |
| VASP | r2scan+rvv10 | 600 | Ni12In8Si12H1 | 14.981 | 13 | −443.20985 | −0.071 | 0.0115 |
| VASP | r2scan+rvv10 | 600 | Ni12In8Si12H1 | 14.931 | 13 | −443.21145 | −0.012 | 0.0122 |
| VASP | r2scan+rvv10 | 600 | Ni12In8Si12H1 | 14.931 | 29 | −443.19321 | 0.098 | 0.1359 |
| VASP | r2scan+rvv10 | 600 | Ni12In8Si12 | 15.057 | 13 | −440.26415 | −0.047 | 0.0158 |
| VASP | r2scan+rvv10 | 600 | Ni12In8Si12 | 15.057 | 29 | −440.31437 | 0.458 | 0.1391 |
